# A search for the easiest hydrolysis for S2: KLuBr4

Its self-consistent runs, the preliminary ones and those for corrections included. Energies and band edges depend on the cutoff and k-points, and different programs and functionals share no zero
| Program | Functional | Cutoff (eV) | Cell | Å³/atom | k-points | Energy (eV) | Pressure (GPa) | Largest force (eV/Å) |
| --- | --- | --- | --- | --- | --- | --- | --- | --- |
| VASP | r2scan+rvv10 (spin) | 500 | Lu2Br6 | 36.146 | 10 | −169.46352 |  | 0.1085 |
| VASP | r2scan+rvv10 | 600 | Lu2Br6 | 32.997 | 7 | −169.54857 | −0.035 | 0.0069 |
| VASP | r2scan+rvv10 | 600 | Lu2Br6 | 32.997 | 33 | −169.54949 | −0.031 | 0.0065 |
| VASP | r2scan+rvv10 (spin) | 500 | K12Lu4Br24 | 34.294 | 4 | −642.64694 |  | 0.0583 |
| VASP | r2scan+rvv10 | 600 | K12Lu4Br24 | 33.155 | 2 | −642.70493 | 0.025 | 0.0062 |
| VASP | r2scan+rvv10 | 600 | K12Lu4Br24 | 33.155 | 10 | −642.77321 | −0.011 | 0.0118 |
| VASP | r2scan+rvv10 (spin) | 500 | K8Lu4Br20 | 30.906 | 5 | −541.56782 |  | 0.0914 |
| VASP | r2scan+rvv10 | 600 | K8Lu4Br20 | 29.852 | 3 | −541.68129 | 0.022 | 0.0121 |
| VASP | r2scan+rvv10 | 600 | K8Lu4Br20 | 29.852 | 10 | −541.68988 | 0.018 | 0.0128 |
| VASP | r2scan+rvv10 | 600 | O1H2 | 650.000 | 1 | −15.06425 | −0.002 | 0.0013 |
| VASP | r2scan+rvv10 | 600 | O1H2 | 650.000 | 1 | −15.06426 | −0.002 | 0.0012 |
| VASP | r2scan+rvv10 | 600 | H1Br1 | 975.000 | 1 | −16.70240 | −0.000 | 0.0005 |
| VASP | r2scan+rvv10 (spin) | 500 | Lu4H8Br4O8 | 12.197 | 8 | −327.08417 |  | 0.2739 |
| VASP | r2scan+rvv10 | 600 | Lu4H8Br4O8 | 12.157 | 6 | −327.13304 | 0.002 | 0.0078 |
| VASP | r2scan+rvv10 | 600 | Lu4H8Br4O8 | 12.157 | 24 | −327.13832 | −0.119 | 0.0088 |
